# Thermodynamic integration for F2-1: K2Na5Li19Cu4Ag2Cl32

Its self-consistent runs, the preliminary ones and those for corrections included. Energies and band edges depend on the cutoff and k-points, and different programs and functionals share no zero
| Program | Functional | Cutoff (eV) | Cell | Å³/atom | k-points | Energy (eV) | Pressure (GPa) | Largest force (eV/Å) |
| --- | --- | --- | --- | --- | --- | --- | --- | --- |
| VASP | r2scan+rvv10 | 600 | K2Na5Li19Ag2Cu4Cl32 | 18.654 | 7 | −489.59453 | 0.070 | 0.0251 |
| VASP | r2scan+rvv10 | 600 | K4Na10Li38Ag4Cu8Cl64 | 25.718 | 2 | −949.93632 | −0.731 | 1.7467 |
| VASP | r2scan+rvv10 | 600 | K4Na10Li38Ag4Cu8Cl64 | 26.153 | 3 | −946.45464 | −0.286 | 2.5180 |
| VASP | r2scan+rvv10 | 600 | K2Na5Li19Ag2Cu4Cl32 | 36.549 | 3 | −463.66625 | −0.804 | 2.6469 |
| VASP | r2scan+rvv10 | 600 | K4Na10Li38Ag4Cu8Cl64 | 18.960 | 2 | −974.93372 | 0.169 | 0.9707 |
| VASP | r2scan+rvv10 | 600 | K4Na10Li38Ag4Cu8Cl64 | 28.162 | 2 | −940.93524 | −0.985 | 2.5008 |
| VASP | r2scan+rvv10 | 600 | K4Na10Li38Ag4Cu8Cl64 | 29.524 | 3 | −936.68042 | −0.828 | 2.1972 |
| VASP | r2scan+rvv10 | 600 | K2Na5Li19Ag2Cu4Cl32 | 25.175 | 3 | −475.69433 | −0.463 | 1.4660 |
| VASP | r2scan+rvv10 | 600 | K4Na10Li38Ag4Cu8Cl64 | 20.869 | 2 | −963.53483 | −0.078 | 1.9327 |
| VASP | r2scan+rvv10 | 600 | K4Na10Li38Ag4Cu8Cl64 | 25.916 | 2 | −949.94635 | −0.615 | 2.2436 |
| VASP | r2scan+rvv10 | 600 | K4Na10Li38Ag4Cu8Cl64 | 20.886 | 3 | −968.18437 | −0.937 | 1.5720 |
| VASP | r2scan+rvv10 | 600 | K2Na5Li19Ag2Cu4Cl32 | 19.682 | 3 | −486.81008 | −0.575 | 1.0400 |
| VASP | r2scan+rvv10 | 600 | K4Na10Li38Ag4Cu8Cl64 | 19.484 | 2 | −969.94724 | 0.291 | 1.6594 |
| VASP | r2scan+rvv10 | 600 | K4Na10Li38Ag4Cu8Cl64 | 27.513 | 2 | −942.33630 | −0.968 | 4.2908 |
